# Excerpts of the magnetic runs: Ce2Zn3Te4F6 (part 2 of 3)

These runs are our DFT code's, and start from VASP's structure. Unless another functional is named they are based on r²SCAN, with a Hubbard U where the polymorph has one.

The nominal charges in Ce2Zn3Te4F6 are Ce +4, Zn +2, Te -2 and F -1.



Our DFT code, the lowest of the runs with spin–orbit coupling, polymorph S3. Fully relativistic potentials give this energy a zero of its own.
  R²SCAN+U gives a shell that isn't half full too little orbital moment, in an f shell by several times, so its orbital and total
  moments here are unreliable
Magnetization: |M| = 0.0000 μB,  M = (-0.0000, -0.0000, +0.0000) μB
E sigma→0 (E₀):  -447450.391290 eV
E sigma→0 (E₀):  -447450.391300 eV
--- Hubbard shell moments (per corrected site; Tr N in electrons; μ in μ_B) ---
  shell 0 (Ce): Tr N=1.1279  μ_S=(-0.9896, +0.0000, +0.0001)  μ_L=(+0.2013, -0.0026, -0.0060)  μ=(-0.7882, -0.0026, -0.0059)
  shell 1 (Ce): Tr N=1.1317  μ_S=(-0.9902, +0.0000, +0.0000)  μ_L=(+0.1928, -0.0000, +0.0001)  μ=(-0.7975, -0.0000, +0.0001)
  shell 2 (Ce): Tr N=1.1311  μ_S=(+0.9902, -0.0001, +0.0001)  μ_L=(-0.1978, +0.0032, -0.0032)  μ=(+0.7924, +0.0031, -0.0031)
  shell 3 (Ce): Tr N=1.1329  μ_S=(+0.9901, +0.0001, -0.0000)  μ_L=(-0.1963, -0.0043, -0.0001)  μ=(+0.7938, -0.0042, -0.0001)
  shell 4 (Ce): Tr N=1.1343  μ_S=(-0.9903, -0.0000, +0.0000)  μ_L=(+0.1921, -0.0003, -0.0002)  μ=(-0.7982, -0.0003, -0.0002)
  (the other shells' lines are left out)

Our DFT code, high-frequency dielectric tensor by linear response in HSE06, polymorph S3, and the hybrid's share of exact exchange
  5.391   -0.060   -0.133
 -0.060    4.271    0.977
 -0.134    0.977    6.004
3 / trace = 3 / 15.666 = 0.191
Our DFT code warned that the k-mesh looks too coarse for this response.


The lowest order's own cell after that relaxation, and its moments over 0.3 μB, polymorph S3
a =  -0.0742 -13.1900   0.0505  (Å; length 13.190)
b = -14.5928   0.0239  -0.0198  (Å; length 14.593)
c =  -0.0934  -5.9126 -13.5142  (Å; length 14.751)
element  fractional position   moment (μB)
Ce       0.0148 0.4574 0.6813  -0.95
Ce       0.0193 0.2062 0.8041  -0.94
Ce       0.9963 0.2061 0.0599  +0.94
Ce       0.9804 0.4569 0.4410  +0.94
Ce       0.9799 0.4560 0.1931  -0.94
Ce       0.9527 0.2063 0.3279  -0.95
Ce       0.0100 0.2068 0.5580  +0.94
Ce       0.0234 0.4561 0.9322  +0.94
Ce       0.0148 0.9574 0.6813  +0.95
Ce       0.0193 0.7062 0.8041  +0.94
Ce       0.9963 0.7061 0.0599  -0.94
Ce       0.9804 0.9569 0.4410  -0.94
Ce       0.9799 0.9560 0.1931  +0.94
Ce       0.9527 0.7063 0.3279  +0.95
Ce       0.0100 0.7068 0.5580  -0.94
Ce       0.0234 0.9561 0.9322  -0.94

Starting structure, polymorph S5, as r²SCAN+rVV10 relaxed it
atoms  volume (Å³ an atom)
60     21.779

Our DFT code, linear response in r²SCAN+U, polymorph S5, in a first state, with U in = Ce 4.0 eV, cell repeated 1×1×1
Crystal: 60 atoms, lattice volume = 1306.716 Å³
Ce (atom 52 and its equivalents): n₀ = 1.1302, χ₀ = -0.0269 eV⁻¹, χ = -0.0246 eV⁻¹, U = 3.607 eV
Ce (atom 53 and its equivalents): n₀ = 1.1290, χ₀ = -0.0276 eV⁻¹, χ = -0.0251 eV⁻¹, U = 3.568 eV
Ce (atom 54 and its equivalents): n₀ = 1.1282, χ₀ = -0.0270 eV⁻¹, χ = -0.0246 eV⁻¹, U = 3.577 eV
Ce (atom 55 and its equivalents): n₀ = 1.1282, χ₀ = -0.0274 eV⁻¹, χ = -0.0249 eV⁻¹, U = 3.595 eV
Ce (atom 56 and its equivalents): n₀ = 1.1301, χ₀ = -0.0279 eV⁻¹, χ = -0.0254 eV⁻¹, U = 3.592 eV
Ce (atom 57 and its equivalents): n₀ = 1.1302, χ₀ = -0.0270 eV⁻¹, χ = -0.0246 eV⁻¹, U = 3.600 eV
Ce (atom 58 and its equivalents): n₀ = 1.1289, χ₀ = -0.0275 eV⁻¹, χ = -0.0251 eV⁻¹, U = 3.604 eV
Ce (atom 59 and its equivalents): n₀ = 1.1295, χ₀ = -0.0273 eV⁻¹, χ = -0.0249 eV⁻¹, U = 3.600 eV

Our DFT code, linear response in r²SCAN+U, polymorph S5, in the lowest state of the search below, with U in = Ce 3.59 eV, cell repeated 1×1×1
Crystal: 60 atoms, lattice volume = 1306.716 Å³
Ce (atom 52 and its equivalents): n₀ = 1.1352, χ₀ = -0.0286 eV⁻¹, χ = -0.0259 eV⁻¹, U = 3.696 eV
Ce (atom 53 and its equivalents): n₀ = 1.1347, χ₀ = -0.0295 eV⁻¹, χ = -0.0266 eV⁻¹, U = 3.667 eV
Ce (atom 54 and its equivalents): n₀ = 1.1334, χ₀ = -0.0287 eV⁻¹, χ = -0.0260 eV⁻¹, U = 3.659 eV
Ce (atom 55 and its equivalents): n₀ = 1.1334, χ₀ = -0.0291 eV⁻¹, χ = -0.0263 eV⁻¹, U = 3.685 eV
Ce (atom 56 and its equivalents): n₀ = 1.1352, χ₀ = -0.0298 eV⁻¹, χ = -0.0268 eV⁻¹, U = 3.684 eV
Ce (atom 57 and its equivalents): n₀ = 1.1352, χ₀ = -0.0287 eV⁻¹, χ = -0.0260 eV⁻¹, U = 3.692 eV
Ce (atom 58 and its equivalents): n₀ = 1.1340, χ₀ = -0.0293 eV⁻¹, χ = -0.0265 eV⁻¹, U = 3.701 eV
Ce (atom 59 and its equivalents): n₀ = 1.1345, χ₀ = -0.0290 eV⁻¹, χ = -0.0262 eV⁻¹, U = 3.688 eV

U by element, polymorph S5. The U used comes from the state before the last search, as the mean over that element's sites, and the last column is how far it moves when recalculated in that search's lowest state
element  U used (eV)  from             change (eV)
Ce       3.59         linear response  0.09

Occupation-matrix control in r²SCAN+U, polymorph S5, Ce with 1 electrons: 10 of 11 starts converged (its two orbital bases give 11 distinct high-spin fillings), and the lowest 10 are listed.
  
start                above lowest (eV an ion)  gap (eV)  moments (μB)
↑ xyz, ↓ none        0.0000                    1.43      Ce |m| 0.93 to 0.95
↑ yz2, ↓ none        0.0001                    1.43      Ce |m| 0.93 to 0.95
↑ x(x2-3y2), ↓ none  0.0010                    1.43      Ce |m| 0.93 to 0.95
↑ x(y2-z2), ↓ none   0.0019                    1.43      Ce |m| 0.93 to 0.95
↑ xz2, ↓ none        0.0025                    1.43      Ce |m| 0.93 to 0.95
↑ y(3x2-y2), ↓ none  0.0027                    1.43      Ce |m| 0.93 to 0.95
↑ z(x2-y2), ↓ none   0.0102                    1.43      Ce |m| 0.93 to 0.95
↑ x3, ↓ none         0.0113                    1.43      Ce |m| 0.93 to 0.95
↑ y3, ↓ none         0.0126                    1.43      Ce |m| 0.93 to 0.95
↑ y(z2-x2), ↓ none   0.0536                    1.43      Ce |m| 0.94 to 0.95

The routes to the ground state at that U, polymorph S5. Each is named for its start, which the run is free to leave. The fillings tried have the nominal charge's count of electrons, or one within an electron of it. Where none of them beat the state that the search began with, an element's lowest filling is that state's
route                          E (eV)         gap (eV)  moments (μB)
lowest of all                  -224052.21618  1.432     Ce +0.95,+0.94,+0.94,+0.94,+0.94,+0.95,+0.93,+0.94
each element's lowest filling  -224052.21616  1.432     Ce +0.95,+0.94,+0.94,+0.94,+0.94,+0.95,+0.93,+0.94
Our code's search              -224052.21244  1.432     Ce +0.95,-0.94,+0.94,-0.94,+0.94,-0.95,+0.93,-0.94
U-ramping                      not converged            none

Unlike fillings after relaxation of the cell and atoms in r²SCAN+U+D4, polymorph S5. The spin orders are calculated on filling 1
state      atoms  volume (Å³ an atom)  space group  E (eV)         gap (eV)  moments (μB)
filling 1  60     22.067               P1           -224057.58516  1.44      Ce +0.95,+0.94,+0.94,+0.94,+0.94,+0.95,+0.93,+0.94
filling 2  60     22.057               P1           -224057.50761  1.436     Ce +0.95,+0.94,+0.94,+0.94,+0.94,+0.95,+0.93,+0.94

The same in HSE06+D4, polymorph S5
state      E (eV)         gap (eV)  moments (μB)
filling 1  -223694.06027  1.906     Ce +0.95,+0.94,+0.94,+0.94,+0.94,+0.95,+0.93,+0.94
filling 2  -223693.98828  1.901     Ce +0.95,+0.94,+0.94,+0.94,+0.94,+0.95,+0.93,+0.94

The primitive cell to which the supercells and wavevectors below refer, and its spins, polymorph S5
a =   7.3681  -0.0056   0.0011  (Å; length 7.368)
b =   0.0660  13.2442  -0.0293  (Å; length 13.244)
c =   0.0581   6.0029  13.5550  (Å; length 14.825)
element  fractional position   moment (μB)
Ce       0.5886 0.4531 0.8869  +0.95
Ce       0.0890 0.4760 0.7538  +0.94
Ce       0.0898 0.5082 0.4947  +0.94
Ce       0.5828 0.5098 0.1164  +0.94
Ce       0.5855 0.5203 0.3614  +0.94
Ce       0.0856 0.5433 0.2278  +0.95
Ce       0.0871 0.4810 0.0015  +0.94
Ce       0.5903 0.4892 0.6205  +0.94

Collinear spin orders in r²SCAN+U, polymorph S5, with the occupation matrices held (which in tests changed such energies by up to about a third): the lowest 14 of 25, each against parallel spins in its own supercell (rows of the matrix on the primitive cell)
supercell    spins             above parallel (meV a primitive cell)  gap (eV)
100/010/001  udududud          -1.142                                 1.43
100/020/001  ududududuudduudd  -1.126                                 1.43
100/010/001  uudduudd          -1.112                                 1.43
110/020/001  dduudduuuudduudd  -1.054                                 1.43
200/010/001  dduudduuuudduudd  -1.054                                 1.43
100/011/002  ddududduuududuuu  -1.009                                 1.44
100/011/002  duddduduuduuddud  -0.960                                 1.44
100/010/001  uddddudu          -0.828                                 1.43
110/020/001  udddduuuduuuuddd  -0.812                                 1.43
200/010/001  ddduuuuduuuddddu  -0.784                                 1.43
100/011/002  uddduudddduddduu  -0.772                                 1.44
100/010/001  uudddduu          -0.745                                 1.43
100/011/002  dduududuuuddudud  -0.730                                 1.44
100/010/001  uuuddduu          -0.689                                 1.43

The order that is called the lowest from here on, polymorph S5
udududud in 100/010/001


Our DFT code, HSE06, polymorph S5, the lowest order, run in supercell 100/010/001
Crystal: 60 atoms, lattice volume = 1324.047 Å³
Magnetization: 0.0000 μB (332.0000 up, 332.0000 down)
Absolute magnetization: 8.3353 μB (∫|ρ↑−ρ↓|, with the PAW one-centre terms)
E sigma→0 (E₀):  -223680.374167 eV

Our DFT code, HSE06, polymorph S5, a rival (uudduudd in 100/010/001), run in supercell 100/010/001
Crystal: 60 atoms, lattice volume = 1324.047 Å³
Magnetization: 0.0000 μB (332.0000 up, 332.0000 down)
Absolute magnetization: 8.3353 μB (∫|ρ↑−ρ↓|, with the PAW one-centre terms)
E sigma→0 (E₀):  -223680.374140 eV

That rival above the lowest order, polymorph S5. It is the closest among the orders that fit one supercell with the lowest, kept their moments before the hybrid and differ from it in the fitted pairs' alignments. The hybrid's difference is rounded to a hundredth of a meV
functional  meV a primitive cell
r²SCAN+U    0.030
HSE06       0.030
other orders that lie below that rival in r²SCAN+U and weren't run in HSE06: 1, the nearest within 0.016 meV of the lowest



The lowest order after its own relaxation in r²SCAN+U+D4, polymorph S5
state         atoms  volume (Å³ an atom)  space group  E (eV)         gap (eV)  moments (μB)
lowest order  60     22.067               P1           -224057.58631  1.44      Ce +0.95,-0.94,+0.94,-0.94,+0.94,-0.95,+0.93,-0.94



Our DFT code, the lowest of the runs with spin–orbit coupling, polymorph S5. Fully relativistic potentials give this energy a zero of its own.
  R²SCAN+U gives a shell that isn't half full too little orbital moment, in an f shell by several times, so its orbital and total
  moments here are unreliable
Magnetization: |M| = 7.9264 μB,  M = (-4.7554, -5.1124, -3.7519) μB
E sigma→0 (E₀):  -223725.081848 eV
Magnetization: |M| = 7.9264 μB,  M = (-4.7552, -5.1125, -3.7520) μB
E sigma→0 (E₀):  -223725.081849 eV
--- Hubbard shell moments (per corrected site; Tr N in electrons; μ in μ_B) ---
  shell 0 (Ce): Tr N=1.1326  μ_S=(-0.5947, -0.6394, -0.4693)  μ_L=(+0.1249, +0.1309, +0.1113)  μ=(-0.4698, -0.5086, -0.3579)
  shell 1 (Ce): Tr N=1.1314  μ_S=(-0.5946, -0.6393, -0.4692)  μ_L=(+0.1157, +0.1253, +0.1016)  μ=(-0.4789, -0.5140, -0.3676)
  shell 2 (Ce): Tr N=1.1307  μ_S=(-0.5944, -0.6392, -0.4690)  μ_L=(+0.1174, +0.1273, +0.1010)  μ=(-0.4770, -0.5118, -0.3680)
  shell 3 (Ce): Tr N=1.1302  μ_S=(-0.5940, -0.6386, -0.4687)  μ_L=(+0.1155, +0.1238, +0.1024)  μ=(-0.4785, -0.5148, -0.3663)
  shell 4 (Ce): Tr N=1.1320  μ_S=(-0.5945, -0.6391, -0.4691)  μ_L=(+0.1159, +0.1265, +0.1017)  μ=(-0.4786, -0.5126, -0.3674)
  (the other shells' lines are left out)

Our DFT code, high-frequency dielectric tensor by linear response in HSE06, polymorph S5, and the hybrid's share of exact exchange
  5.687   -0.141   -0.060
 -0.141    4.190    0.906
 -0.060    0.905    5.563
3 / trace = 3 / 15.440 = 0.194
Our DFT code warned that the k-mesh looks too coarse for this response.

On the structure relaxed in r2SCAN+EpsX+D4, polymorph S5 (60 atoms, P1, 21.83 Å³ an atom). The gaps are between the points of a coarse k-mesh, and so are upper limits
method and order                E (eV)         gap (eV)  net moment (μB)  moments (μB)
r2SCAN+EpsX+D4, lowest order    -224037.74942  2.486     0.0              Ce +0.95,-0.94,+0.94,-0.94,+0.94,-0.95,+0.94,-0.94
r2SCAN+EpsX+D4, parallel spins  -224037.74817  2.485     8.0              Ce +0.95,+0.94,+0.94,+0.94,+0.94,+0.95,+0.94,+0.94
HSE06+D4, lowest order          -223694.13215  1.953     0.0              Ce +0.95,-0.94,+0.94,-0.93,+0.94,-0.95,+0.93,-0.94

The lowest order's own cell after that relaxation, and its moments over 0.3 μB, polymorph S5
a =   7.3323  -0.0125   0.0073  (Å; length 7.332)
b =   0.0532  13.2033  -0.0293  (Å; length 13.203)
c =   0.0636   5.9842  13.5166  (Å; length 14.782)
element  fractional position   moment (μB)
Ce       0.5889 0.4547 0.8865  +0.95
Ce       0.0893 0.4776 0.7534  -0.94
Ce       0.0900 0.5091 0.4949  +0.94
Ce       0.5829 0.5090 0.1172  -0.94
Ce       0.5855 0.5188 0.3624  +0.94
Ce       0.0856 0.5404 0.2292  -0.95
Ce       0.0872 0.4811 0.0016  +0.94
Ce       0.5906 0.4894 0.6208  -0.94

Starting structure, polymorph S6, from a relaxation in r²SCAN+rVV10 that didn't meet its tolerances
atoms  volume (Å³ an atom)
60     21.814

Our DFT code, linear response in r²SCAN+U, polymorph S6, in a first state, with U in = Ce 4.0 eV, cell repeated 1×1×1
Crystal: 60 atoms, lattice volume = 1308.824 Å³
Ce (atom 52 and its equivalents): n₀ = 1.1306, χ₀ = -0.0271 eV⁻¹, χ = -0.0246 eV⁻¹, U = 3.609 eV
Ce (atom 53 and its equivalents): n₀ = 1.1295, χ₀ = -0.0278 eV⁻¹, χ = -0.0253 eV⁻¹, U = 3.574 eV
Ce (atom 54 and its equivalents): n₀ = 1.1284, χ₀ = -0.0271 eV⁻¹, χ = -0.0247 eV⁻¹, U = 3.601 eV
Ce (atom 55 and its equivalents): n₀ = 1.1272, χ₀ = -0.0273 eV⁻¹, χ = -0.0249 eV⁻¹, U = 3.589 eV
Ce (atom 56 and its equivalents): n₀ = 1.1295, χ₀ = -0.0278 eV⁻¹, χ = -0.0253 eV⁻¹, U = 3.581 eV
Ce (atom 57 and its equivalents): n₀ = 1.1301, χ₀ = -0.0269 eV⁻¹, χ = -0.0245 eV⁻¹, U = 3.615 eV
Ce (atom 58 and its equivalents): n₀ = 1.1286, χ₀ = -0.0275 eV⁻¹, χ = -0.0250 eV⁻¹, U = 3.591 eV
Ce (atom 59 and its equivalents): n₀ = 1.1280, χ₀ = -0.0270 eV⁻¹, χ = -0.0246 eV⁻¹, U = 3.579 eV

Our DFT code, linear response in r²SCAN+U, polymorph S6, in the lowest state of the search below, with U in = Ce 3.59 eV, cell repeated 1×1×1
Crystal: 60 atoms, lattice volume = 1308.824 Å³
Ce (atom 52 and its equivalents): n₀ = 1.1357, χ₀ = -0.0288 eV⁻¹, χ = -0.0260 eV⁻¹, U = 3.703 eV
Ce (atom 53 and its equivalents): n₀ = 1.1350, χ₀ = -0.0297 eV⁻¹, χ = -0.0268 eV⁻¹, U = 3.673 eV
Ce (atom 54 and its equivalents): n₀ = 1.1336, χ₀ = -0.0288 eV⁻¹, χ = -0.0260 eV⁻¹, U = 3.679 eV
Ce (atom 55 and its equivalents): n₀ = 1.1335, χ₀ = -0.0293 eV⁻¹, χ = -0.0265 eV⁻¹, U = 3.693 eV
Ce (atom 56 and its equivalents): n₀ = 1.1346, χ₀ = -0.0297 eV⁻¹, χ = -0.0267 eV⁻¹, U = 3.677 eV
Ce (atom 57 and its equivalents): n₀ = 1.1353, χ₀ = -0.0286 eV⁻¹, χ = -0.0259 eV⁻¹, U = 3.701 eV
Ce (atom 58 and its equivalents): n₀ = 1.1331, χ₀ = -0.0292 eV⁻¹, χ = -0.0264 eV⁻¹, U = 3.679 eV
Ce (atom 59 and its equivalents): n₀ = 1.1331, χ₀ = -0.0288 eV⁻¹, χ = -0.0260 eV⁻¹, U = 3.675 eV

U by element, polymorph S6. The U used comes from the state before the last search, as the mean over that element's sites, and the last column is how far it moves when recalculated in that search's lowest state
element  U used (eV)  from             change (eV)
Ce       3.59         linear response  0.09

Occupation-matrix control in r²SCAN+U, polymorph S6, Ce with 1 electrons: 12 of 12 starts converged (its two orbital bases give 11 distinct high-spin fillings), and the lowest 10 are listed.
  
start                above lowest (eV an ion)  gap (eV)  moments (μB)
↑ xyz, ↓ none        0.0000                    1.64      Ce |m| 0.93 to 0.95
↑ yz2, ↓ none        0.0001                    1.64      Ce |m| 0.93 to 0.95
↑ z3, ↓ none         0.0013                    1.64      Ce |m| 0.93 to 0.95
↑ none, ↓ none       0.0017                    1.64      Ce |m| 0.93 to 0.95
↑ x(y2-z2), ↓ none   0.0018                    1.64      Ce |m| 0.93 to 0.95
↑ xz2, ↓ none        0.0018                    1.64      Ce |m| 0.93 to 0.95
↑ x(x2-3y2), ↓ none  0.0018                    1.64      Ce |m| 0.93 to 0.95
↑ y(3x2-y2), ↓ none  0.0019                    1.64      Ce |m| 0.93 to 0.95
↑ z(x2-y2), ↓ none   0.0098                    1.64      Ce |m| 0.93 to 0.95
↑ x3, ↓ none         0.0194                    1.64      Ce |m| 0.93 to 0.95

The routes to the ground state at that U, polymorph S6. Each is named for its start, which the run is free to leave. The fillings tried have the nominal charge's count of electrons, or one within an electron of it. Where none of them beat the state that the search began with, an element's lowest filling is that state's
route                          E (eV)         gap (eV)  moments (μB)
lowest of all                  -224052.10043  1.635     Ce +0.95,+0.94,+0.94,+0.93,+0.94,+0.95,+0.93,+0.94
each element's lowest filling  -224052.1004   1.635     Ce +0.95,+0.94,+0.94,+0.93,+0.94,+0.95,+0.93,+0.94
Our code's search              -224052.08715  1.637     Ce +0.95,-0.94,+0.94,-0.93,+0.94,-0.95,+0.93,-0.94
U-ramping                      not converged            none

Unlike fillings after relaxation of the cell and atoms in r²SCAN+U+D4, polymorph S6. The spin orders are calculated on filling 1
state      atoms  volume (Å³ an atom)  space group  E (eV)         gap (eV)  moments (μB)
filling 1  60     22.072               P1           -224057.45539  1.662     Ce +0.95,+0.94,+0.94,+0.94,+0.94,+0.95,+0.94,+0.94
filling 2  60     22.071               P1           -224057.38108  1.67      Ce +0.95,+0.94,+0.94,+0.93,+0.94,+0.95,+0.94,+0.94

The same in HSE06+D4, polymorph S6
state      E (eV)         gap (eV)  moments (μB)
filling 1  -223694.0009   2.147     Ce +0.95,+0.94,+0.94,+0.93,+0.94,+0.95,+0.93,+0.94
filling 2  -223693.96223  2.155     Ce +0.95,+0.94,+0.94,+0.93,-0.94,+0.95,+0.93,+0.94

The primitive cell to which the supercells and wavevectors below refer, and its spins, polymorph S6
a =   7.3370  -0.0003  -0.0009  (Å; length 7.337)
b =  -0.0947  13.2119   0.0147  (Å; length 13.212)
c =  -0.1054  -5.8768  13.6554  (Å; length 14.867)
element  fractional position   moment (μB)
Ce       0.4127 0.5502 0.8969  +0.95
Ce       0.9114 0.5271 0.7635  +0.94
Ce       0.9136 0.4934 0.5042  +0.94
Ce       0.4123 0.4863 0.1234  +0.94
Ce       0.4112 0.4805 0.3713  +0.94
Ce       0.9143 0.4628 0.2403  +0.95
Ce       0.9092 0.5264 0.0127  +0.94
Ce       0.4139 0.5115 0.6300  +0.94

Collinear spin orders in r²SCAN+U, polymorph S6: the lowest 14 of 28, each against parallel spins in its own supercell (rows of the matrix on the primitive cell)
supercell    spins             above parallel (meV a primitive cell)  gap (eV)
200/010/001  dudududuuduuudud  -1.229                                 1.60
100/010/001  udududud          -1.224                                 1.57
200/010/001  dduudduuuudduudd  -1.223                                 1.60
110/020/001  dduudduuuudduudd  -1.088                                 1.60
100/011/002  dduududuuuddudud  -0.997                                 1.57
100/010/001  uudduudd          -0.961                                 1.57
100/020/001  ududududuudduudd  -0.941                                 1.57
100/011/002  ddududduuududuuu  -0.818                                 1.57
200/010/001  duduuduuududdudu  -0.812                                 1.60
200/010/001  ddduuuuduuuddddu  -0.753                                 1.60
101/010/002  dudududuudududud  -0.750                                 1.60
100/011/002  duddduduuduuddud  -0.706                                 1.57
100/010/001  ududdudu          -0.700                                 1.57
100/010/001  uudddduu          -0.692                                 1.57

The order that is called the lowest from here on, polymorph S6
udududud in 100/010/001
It lies 0.006 meV a primitive cell above dudududuuduuudud in 200/010/001, and is taken because a near-tie goes to the earlier supercell in a fixed list, and to parallel spins.

Heisenberg fit, E = −Σ J s·s′ over pairs of unit spins within 12.0 Å, polymorph S6: 28 orders, rms energy 0.766 meV, rms miss of an order that is left out 0.125 meV
pair   distance (Å)  pairs a cell  J (meV)         error (meV)
Ce–Ce  3.70–3.80     8             -0.061          0.004
Ce–Ce  4.07–4.17     16            -0.007          0.002
Ce–Ce  6.64–6.75     16            not determined
Ce–Ce  7.34–7.50     16            not determined
Ce–Ce  8.18–8.30     16            not determined
Ce–Ce  9.92–10.09    16            not determined
Ce–Ce  10.36–10.54   16            not determined
Ce–Ce  11.11–11.20   24            not determined
Ce–Ce  11.47–11.64   5             not determined
Ce–Ce  11.71–11.71   1             not determined
Ce–Ce  11.96–11.96   1             not determined




Classical Monte Carlo on the fitted couplings, without anisotropy, polymorph S6. Those that aren't determined keep the damped fit's own values. The order parameter m is the root of the spins' share in their strongest wavevector, and the other columns are the largest cell's. χ is from the net moment's mean square with nothing subtracted, so in a cell with a net moment it grows with the cell
T (K)   m, 384 spins  m, 1024 spins  m, 3456 spins  C (k_B a spin)  χ (μB/T a spin)  net moment / saturation  wavevector
0.0189  0.636         0.696          0.527          1.06            0.129            0.002                    0.5 0.167 0
0.0251  0.674         0.647          0.608          0.99            0.133            0.002                    0.5 0.333 0
0.0333  0.539         0.638          0.537          1.13            0.138            0.002                    0.5 0.167 0
0.0442  0.544         0.555          0.413          0.98            0.133            0.003                    0.5 0.333 0
0.0587  0.474         0.582          0.407          1.00            0.133            0.003                    0.5 0.167 0
0.0779  0.407         0.403          0.285          0.96            0.129            0.004                    0.5 0.333 0
0.103   0.375         0.353          0.224          0.99            0.138            0.004                    0.5 0.333 0
0.137   0.350         0.276          0.170          1.27            0.141            0.005                    0.5 0.333 0

Peaks in that Monte Carlo, polymorph S6
spins  peak of m's variance (K)  maximum of smoothed C (K)  its height (k_B a spin)
384    0.02                      0.063                      1.15
1024   0.02                      0.103                      1.22
3456   0.06                      0.0677                     1.18
peak of m's variance for 8 sets of couplings drawn from the fit's errors, each cooled through half as many temperatures, 384 spins (K): 0.02, 0.07, 0.04, 0.03, 0.03, 0.03, 0.04, 0.04
their standard deviation (K): 0.01
m at the lowest temperature (0.0124 K), from the smallest cell to the largest: 0.645, 0.632, 0.566
the largest cell's strongest wavevector at the 23 temperatures below the peak: 0.5 0.333 0 at 13; 0.5 0.167 0 at 8; 0.5 0 0 at 2
its highest m there: 0.609, too low to establish an order with one wavevector

The lowest order after its own relaxation in r²SCAN+U+D4, polymorph S6
state         atoms  volume (Å³ an atom)  space group  E (eV)        gap (eV)  moments (μB)
lowest order  60     22.072               P1           -224057.4564  1.663     Ce +0.95,-0.94,+0.94,-0.94,+0.94,-0.95,+0.94,-0.94



Our DFT code, the lowest of the runs with spin–orbit coupling, polymorph S6. Fully relativistic potentials give this energy a zero of its own.
  R²SCAN+U gives a shell that isn't half full too little orbital moment, in an f shell by several times, so its orbital and total
  moments here are unreliable
Magnetization: |M| = 0.0003 μB,  M = (-0.0002, -0.0001, +0.0002) μB
E sigma→0 (E₀):  -223724.957233 eV
Magnetization: |M| = 0.0003 μB,  M = (-0.0002, -0.0002, +0.0001) μB
E sigma→0 (E₀):  -223724.957232 eV
--- Hubbard shell moments (per corrected site; Tr N in electrons; μ in μ_B) ---
  shell 0 (Ce): Tr N=1.1329  μ_S=(+0.7008, -0.0001, +0.7010)  μ_L=(-0.1460, +0.0104, -0.1536)  μ=(+0.5548, +0.0103, +0.5474)
  shell 1 (Ce): Tr N=1.1315  μ_S=(-0.7005, +0.0000, -0.7007)  μ_L=(+0.1360, -0.0029, +0.1474)  μ=(-0.5644, -0.0029, -0.5533)
  shell 2 (Ce): Tr N=1.1308  μ_S=(+0.7002, -0.0001, +0.7005)  μ_L=(-0.1431, +0.0059, -0.1498)  μ=(+0.5572, +0.0058, +0.5506)
  shell 3 (Ce): Tr N=1.1304  μ_S=(-0.7005, +0.0001, -0.7007)  μ_L=(+0.1402, -0.0022, +0.1449)  μ=(-0.5603, -0.0022, -0.5557)
  shell 4 (Ce): Tr N=1.1309  μ_S=(+0.7002, -0.0001, +0.7006)  μ_L=(-0.1359, +0.0059, -0.1473)  μ=(+0.5643, +0.0058, +0.5533)
  (the other shells' lines are left out)

Our DFT code, high-frequency dielectric tensor by linear response in HSE06, polymorph S6, and the hybrid's share of exact exchange
  5.546   -0.069    0.008
 -0.069    4.145   -0.833
  0.008   -0.833    5.452
3 / trace = 3 / 15.142 = 0.198
Our DFT code warned that the k-mesh looks too coarse for this response.

On the structure relaxed in r2SCAN+EpsX+D4, polymorph S6 (60 atoms, P1, 21.836 Å³ an atom). The gaps are between the points of a coarse k-mesh, and so are upper limits
method and order                E (eV)         gap (eV)  net moment (μB)  moments (μB)
r2SCAN+EpsX+D4, lowest order    -224037.23527  2.76      0.0              Ce +0.95,-0.94,+0.94,-0.94,+0.94,-0.95,+0.94,-0.94
r2SCAN+EpsX+D4, parallel spins  -224037.23186  2.759     8.0              Ce +0.95,+0.94,+0.94,+0.94,+0.94,+0.95,+0.94,+0.94
HSE06+D4, lowest order          -223694.07675  2.193     0.0              Ce +0.94,-0.93,+0.94,-0.93,+0.93,-0.94,+0.93,-0.94

The lowest order's own cell after that relaxation, and its moments over 0.3 μB, polymorph S6
a =   7.2991  -0.0016  -0.0031  (Å; length 7.299)
b =  -0.0966  13.1641   0.0202  (Å; length 13.164)
c =  -0.1079  -5.8498  13.6264  (Å; length 14.829)
element  fractional position   moment (μB)
Ce       0.4133 0.5490 0.8965  +0.95
Ce       0.9121 0.5256 0.7629  -0.94
Ce       0.9142 0.4937 0.5041  +0.94
Ce       0.4122 0.4861 0.1235  -0.94
Ce       0.4120 0.4819 0.3718  +0.94
Ce       0.9148 0.4634 0.2405  -0.95
Ce       0.9094 0.5265 0.0127  +0.94
Ce       0.4146 0.5121 0.6302  -0.94

Starting structure, polymorph S7, from a relaxation in r²SCAN+rVV10 that didn't meet its tolerances
atoms  volume (Å³ an atom)
60     21.625

Our DFT code, linear response in r²SCAN+U, polymorph S7, in a first state, with U in = Ce 4.0 eV, cell repeated 1×1×1
Crystal: 60 atoms, lattice volume = 1297.483 Å³
Ce (atom 52 and its equivalents): n₀ = 1.1318, χ₀ = -0.0271 eV⁻¹, χ = -0.0247 eV⁻¹, U = 3.611 eV
Ce (atom 53 and its equivalents): n₀ = 1.1293, χ₀ = -0.0277 eV⁻¹, χ = -0.0252 eV⁻¹, U = 3.572 eV
Ce (atom 54 and its equivalents): n₀ = 1.1296, χ₀ = -0.0272 eV⁻¹, χ = -0.0248 eV⁻¹, U = 3.587 eV
Ce (atom 55 and its equivalents): n₀ = 1.1303, χ₀ = -0.0276 eV⁻¹, χ = -0.0251 eV⁻¹, U = 3.602 eV
Ce (atom 56 and its equivalents): n₀ = 1.1302, χ₀ = -0.0279 eV⁻¹, χ = -0.0253 eV⁻¹, U = 3.580 eV
Ce (atom 57 and its equivalents): n₀ = 1.1311, χ₀ = -0.0269 eV⁻¹, χ = -0.0245 eV⁻¹, U = 3.602 eV
Ce (atom 58 and its equivalents): n₀ = 1.1308, χ₀ = -0.0278 eV⁻¹, χ = -0.0253 eV⁻¹, U = 3.595 eV
Ce (atom 59 and its equivalents): n₀ = 1.1266, χ₀ = -0.0272 eV⁻¹, χ = -0.0247 eV⁻¹, U = 3.575 eV

Our DFT code, linear response in r²SCAN+U, polymorph S7, in the lowest state of the search below, with U in = Ce 3.59 eV, cell repeated 1×1×1
Crystal: 60 atoms, lattice volume = 1297.483 Å³
Ce (atom 52 and its equivalents): n₀ = 1.1370, χ₀ = -0.0288 eV⁻¹, χ = -0.0260 eV⁻¹, U = 3.701 eV
Ce (atom 53 and its equivalents): n₀ = 1.1344, χ₀ = -0.0294 eV⁻¹, χ = -0.0266 eV⁻¹, U = 3.663 eV
Ce (atom 54 and its equivalents): n₀ = 1.1347, χ₀ = -0.0289 eV⁻¹, χ = -0.0261 eV⁻¹, U = 3.678 eV
Ce (atom 55 and its equivalents): n₀ = 1.1354, χ₀ = -0.0294 eV⁻¹, χ = -0.0265 eV⁻¹, U = 3.694 eV
Ce (atom 56 and its equivalents): n₀ = 1.1353, χ₀ = -0.0297 eV⁻¹, χ = -0.0267 eV⁻¹, U = 3.671 eV
Ce (atom 57 and its equivalents): n₀ = 1.1365, χ₀ = -0.0287 eV⁻¹, χ = -0.0259 eV⁻¹, U = 3.700 eV
Ce (atom 58 and its equivalents): n₀ = 1.1359, χ₀ = -0.0296 eV⁻¹, χ = -0.0267 eV⁻¹, U = 3.693 eV
Ce (atom 59 and its equivalents): n₀ = 1.1318, χ₀ = -0.0287 eV⁻¹, χ = -0.0260 eV⁻¹, U = 3.639 eV

U by element, polymorph S7. The U used comes from the state before the last search, as the mean over that element's sites, and the last column is how far it moves when recalculated in that search's lowest state
element  U used (eV)  from             change (eV)
Ce       3.59         linear response  0.09

Occupation-matrix control in r²SCAN+U, polymorph S7, Ce with 1 electrons: 10 of 11 starts converged (its two orbital bases give 11 distinct high-spin fillings), and the lowest 10 are listed.
  
start                above lowest (eV an ion)  gap (eV)  moments (μB)
↑ xyz, ↓ none        0.0000                    1.65      Ce |m| 0.93 to 0.95
↑ xz2, ↓ none        0.0000                    1.65      Ce |m| 0.93 to 0.95
↑ y(3x2-y2), ↓ none  0.0014                    1.65      Ce |m| 0.93 to 0.95
↑ x(x2-3y2), ↓ none  0.0022                    1.65      Ce |m| 0.93 to 0.95
↑ yz2, ↓ none        0.0038                    1.65      Ce |m| 0.93 to 0.95
↑ z(x2-y2), ↓ none   0.0057                    1.65      Ce |m| 0.93 to 0.95
↑ z3, ↓ none         0.0119                    1.65      Ce |m| 0.93 to 0.95
↑ x3, ↓ none         0.0209                    1.65      Ce |m| 0.93 to 0.95
↑ x(y2-z2), ↓ none   0.0309                    1.65      Ce |m| 0.94 to 0.95
↑ y(z2-x2), ↓ none   0.0398                    1.65      Ce |m| 0.93 to 0.95

The routes to the ground state at that U, polymorph S7. Each is named for its start, which the run is free to leave. The fillings tried have the nominal charge's count of electrons, or one within an electron of it. Where none of them beat the state that the search began with, an element's lowest filling is that state's
route                          E (eV)         gap (eV)  moments (μB)
lowest of all                  -224052.23873  1.647     Ce +0.95,+0.94,+0.94,+0.93,+0.94,+0.95,+0.93,+0.94
each element's lowest filling  -224052.23872  1.647     Ce +0.95,+0.94,+0.94,+0.93,+0.94,+0.95,+0.93,+0.94
Our code's search              -224052.22612  1.648     Ce +0.95,-0.94,+0.94,-0.93,+0.94,-0.95,+0.93,-0.94
U-ramping                      not converged            none

Unlike fillings after relaxation of the cell and atoms in r²SCAN+U+D4, polymorph S7. The spin orders are calculated on filling 1
state      atoms  volume (Å³ an atom)  space group  E (eV)         gap (eV)  moments (μB)
filling 1  60     21.937               P2_1         -224057.8503   1.65      Ce +0.95,+0.94,+0.94,+0.93,+0.94,+0.95,+0.93,+0.94
filling 2  60     21.947               P2_1         -224057.83047  1.642     Ce +0.95,+0.94,+0.94,+0.93,+0.94,+0.95,+0.93,+0.94

The primitive cell to which the supercells and wavevectors below refer, and its spins, polymorph S7
a =   7.3197   0.0632   0.0360  (Å; length 7.320)
b =  -0.1113  13.1549  -0.0032  (Å; length 13.155)
c =  -0.0262  -5.8622  13.6691  (Å; length 14.873)
element  fractional position   moment (μB)
Ce       0.6348 0.4529 0.1071  +0.95
Ce       0.1317 0.4733 0.2394  +0.94
Ce       0.1335 0.5059 0.4985  +0.94
Ce       0.6321 0.5147 0.8796  +0.94
Ce       0.6323 0.5202 0.6315  +0.94
Ce       0.1349 0.5411 0.7640  +0.95
Ce       0.1321 0.4789 0.9914  +0.94
Ce       0.6332 0.4873 0.3724  +0.94

Collinear spin orders in r²SCAN+U, polymorph S7, with the occupation matrices held (which in tests changed such energies by up to about a third): the lowest 14 of 31, each against parallel spins in its own supercell (rows of the matrix on the primitive cell)
supercell    spins             above parallel (meV a primitive cell)  gap (eV)
100/010/001  uudduudd          -0.951                                 1.53
100/020/001  ududududuudduudd  -0.947                                 1.53
100/010/001  udududud          -0.946                                 1.53
110/020/001  dduudduuuudduudd  -0.881                                 1.57
200/010/001  dduudduuuudduudd  -0.881                                 1.57
100/010/002  uduududududduuud  -0.825                                 1.54
100/010/002  uududuuuududuudd  -0.750                                 1.54
100/010/002  dududuuuudududdd  -0.742                                 1.54
100/010/002  dudduuuddduududu  -0.722                                 1.54
100/010/002  uduuududdddduudu  -0.714                                 1.54
100/010/002  duuudduuuduuuudd  -0.659                                 1.54
100/010/001  ududdudu          -0.657                                 1.53
110/020/001  udddduuuduuuuddd  -0.646                                 1.57
100/010/001  uddddudu          -0.639                                 1.53

The order that is called the lowest from here on, polymorph S7
uudduudd in 100/010/001

Heisenberg fit, E = −Σ J s·s′ over pairs of unit spins within 12.0 Å, polymorph S7: 31 orders, rms energy 0.597 meV, rms miss of an order that is left out 0.092 meV
pair   distance (Å)  pairs a cell  J (meV)         error (meV)
Ce–Ce  3.71–3.79     8             -0.058          0.003
Ce–Ce  4.07–4.14     16            -0.001          0.002
Ce–Ce  6.67–6.74     16            0.000           0.001
Ce–Ce  7.32–7.41     10            not determined
Ce–Ce  7.47–7.50     6             not determined
Ce–Ce  8.19–8.26     16            not determined
Ce–Ce  9.94–10.04    13            not determined
Ce–Ce  10.05–10.06   3             not determined
Ce–Ce  10.41–10.49   16            not determined
Ce–Ce  11.11–11.20   24            not determined
Ce–Ce  11.43–11.50   4             not determined
Ce–Ce  11.62–11.62   2             not determined
Ce–Ce  11.98–11.98   2             not determined
